# Charges and bonding: Li20Zr2Ti, polymorph S5

Calculated with VASP (r²SCAN+rVV10 and r²SCAN).

Li20Zr2Ti is treated as an alloy, with no charges.

Charges and bonding of Li20Zr2Ti in polymorph S5
Structure: S5 (P1), 46 atoms
Method: Bader basins of the density in r²SCAN with rVV10, by critic2

Bader charges (e) and basin volumes (Å³), as each element's mean (± is the change with lighter settings, and at least 0.01)
Li: +0.82 ± 0.01, volume 5.1, sites from +0.81 to +0.83
Zr: -0.64 ± 0.02, volume 34.4, sites from -1.28 to +0.21
Ti: +0.04 ± 0.07, volume 19.4, sites from -0.19 to +0.27
Away from the nuclei: 0.656 electrons per atom

Hirshfeld charges (e), as each element's mean
Li 0.00, Zr -0.01, Ti 0.00

Least density on the line between neighbours (e/Å³), as a mean, with their mean distance and the ELF there
Zr–Zr: 0.19 at 3.12 Å, ELF 0.21
Ti–Ti: 0.19 at 3.04 Å, ELF 0.36
Zr–Ti: 0.18 at 3.02 Å, ELF 0.22
Li–Ti: 0.08 at 3.09 Å, ELF 0.07
Li–Zr: 0.07 at 3.22 Å, ELF 0.07
Li–Li: 0.05 at 3.11 Å, ELF 0.11

Range of the smooth density's electrostatic energy at the nuclei, among each element's sites (eV; not core levels: no exchange, correlation or one-centre terms)
Li 0.57, Zr 0.27, Ti 0.01

Wall time and hardware
Rough PBE steps, only to start the orbitals (for the charges), in VASP at 600 eV, 46 atoms of S5 (P1), 39 k-points, 150 bands: 831 s on 60 CPU cores (AMD EPYC)
r²SCAN+rVV10, self-consistent (for the charges), in VASP at 600 eV, 46 atoms of S5 (P1), 39 k-points, 150 bands: 1774 s on 60 CPU cores (AMD EPYC)
r²SCAN+rVV10, ELF of converged orbitals (for the charges), in VASP at 600 eV, 46 atoms of S5 (P1), 39 k-points, 150 bands: 77 s on 60 CPU cores (AMD EPYC)
Rough PBE steps, only to start the orbitals (for the charges' error bars), in VASP at 500 eV, 46 atoms of S5 (P1), 21 k-points, 138 bands: 1171 s on 16 CPU cores (AMD EPYC)
r²SCAN, self-consistent (for the charges' error bars), in VASP at 500 eV, 46 atoms of S5 (P1), 21 k-points, 138 bands: 1866 s on 16 CPU cores (AMD EPYC)
Bader basins in critic2, 46 atoms of S5 (P1), grid 54×90×1080: 28.2 s with 16 CPU threads (AMD EPYC)
Hirshfeld charges in critic2, 46 atoms of S5 (P1), grid 54×90×1080: 52.7 s with 16 CPU threads (AMD EPYC)
